# Phonons of KAuBr4 in DFT: KY6AgAuBr21

Calculated with VASP (r²SCAN+rVV10) and phonopy.

## The displacements

| Run | Atom | Displacement (Å) | Energy above the undisplaced cell (meV) | Restoring force over displacement (eV/Å²) | Electronic steps |
| --- | --- | --- | --- | --- | --- |
| 1 | K 1 | 0.0161 0.0118 −0.0001 | 0.26 | 1.531 | 9 |
| 2 | K 1 | −0.0161 0.0118 0.0001 | 0.29 | 1.628 | 9 |
| 3 | K 1 | −0.0027 0.0000 0.0198 | 0.21 | 1.185 | 9 |
| 4 | Br 9 | 0.0161 0.0118 −0.0001 | 2.23 | 8.936 | 9 |
| 5 | Br 9 | −0.0161 0.0118 0.0001 | 0.19 | 0.858 | 9 |
| 6 | Br 9 | −0.0027 0.0000 0.0198 | 0.62 | 2.929 | 9 |
| 7 | Br 17 | 0.0161 0.0118 −0.0001 | 0.60 | 1.254 | 8 |
| 8 | Br 17 | −0.0161 0.0118 0.0001 | 1.68 | 9.523 | 9 |
| 9 | Br 17 | −0.0027 0.0000 0.0198 | 0.13 | 3.692 | 9 |
| 10 | Br 25 | 0.0161 0.0118 −0.0001 | 0.49 | 1.445 | 9 |
| 11 | Br 25 | −0.0161 0.0118 0.0001 | 0.90 | 3.083 | 9 |
| 12 | Br 25 | −0.0027 0.0000 0.0198 | 1.77 | 9.583 | 9 |
| 13 | Br 33 | 0.0161 0.0118 −0.0001 | 0.18 | 1.275 | 9 |
| 14 | Br 33 | −0.0161 0.0118 0.0001 | 0.83 | 4.170 | 9 |
| 15 | Br 33 | −0.0027 0.0000 0.0198 | 2.11 | 9.433 | 9 |
| 16 | Au 41 | 0.0161 0.0118 −0.0001 | 3.87 | 19.350 | 9 |
| 17 | Au 41 | −0.0161 0.0118 0.0001 | 0.86 | 4.338 | 9 |
| 18 | Au 41 | −0.0027 0.0000 0.0198 | 3.88 | 19.428 | 9 |
| 19 | Au 45 | 0.0161 0.0118 −0.0001 | 3.86 | 19.342 | 9 |
| 20 | Au 45 | −0.0161 0.0118 0.0001 | 0.76 | 3.807 | 9 |
| 21 | Au 45 | −0.0027 0.0000 0.0198 | 3.97 | 19.841 | 9 |
| 22 | K 1 | −0.0161 −0.0118 0.0001 | 0.35 | 1.505 | 9 |
| 23 | K 1 | 0.0161 −0.0118 −0.0001 | 0.35 | 1.602 | 9 |
| 24 | K 1 | 0.0027 0.0000 −0.0198 | 0.27 | 1.187 | 9 |
| 25 | Br 9 | −0.0161 −0.0118 0.0001 | 1.22 | 8.333 | 9 |
| 26 | Br 9 | 0.0161 −0.0118 −0.0001 | 0.14 | 0.791 | 9 |
| 27 | Br 9 | 0.0027 0.0000 −0.0198 | 0.55 | 2.942 | 9 |
| 28 | Br 17 | −0.0161 −0.0118 0.0001 | −0.09 | 1.267 | 9 |
| 29 | Br 17 | 0.0161 −0.0118 −0.0001 | 1.98 | 8.812 | 9 |
| 30 | Br 17 | 0.0027 0.0000 −0.0198 | 1.34 | 3.616 | 9 |
| 31 | Br 25 | −0.0161 −0.0118 0.0001 | 0.10 | 1.506 | 9 |
| 32 | Br 25 | 0.0161 −0.0118 −0.0001 | 0.34 | 3.113 | 9 |
| 33 | Br 25 | 0.0027 0.0000 −0.0198 | 1.93 | 8.908 | 9 |
| 34 | Br 33 | −0.0161 −0.0118 0.0001 | 0.33 | 1.285 | 9 |
| 35 | Br 33 | 0.0161 −0.0118 −0.0001 | 0.84 | 4.178 | 9 |
| 36 | Br 33 | 0.0027 0.0000 −0.0198 | 1.53 | 8.757 | 9 |
| 37 | Au 41 | −0.0161 −0.0118 0.0001 | 3.86 | 19.350 | 9 |
| 38 | Au 41 | 0.0161 −0.0118 −0.0001 | 0.86 | 4.343 | 9 |
| 39 | Au 41 | 0.0027 0.0000 −0.0198 | 3.88 | 19.421 | 9 |
| 40 | Au 45 | −0.0161 −0.0118 0.0001 | 3.86 | 19.340 | 9 |
| 41 | Au 45 | 0.0161 −0.0118 −0.0001 | 0.76 | 3.813 | 9 |
| 42 | Au 45 | 0.0027 0.0000 −0.0198 | 3.97 | 19.836 | 9 |

## The run that the report quotes

```
DAV:   3    -0.918978370374E+03    0.19262E-02   -0.77325E-02  7580   0.111E+00    0.126E+00
DAV:   4    -0.918979933052E+03   -0.15627E-02   -0.10100E-02  8096   0.399E-01    0.258E-01
DAV:   5    -0.918979546430E+03    0.38662E-03   -0.13695E-03  7216   0.207E-01    0.107E-01
DAV:   6    -0.918979541229E+03    0.52004E-05   -0.24026E-04  7528   0.565E-02    0.842E-02
DAV:   7    -0.918979521472E+03    0.19757E-04   -0.54227E-05  6240   0.312E-02    0.164E-02
DAV:   8    -0.918979525297E+03   -0.38255E-05   -0.15297E-05  5288   0.153E-02    0.776E-03
DAV:   9    -0.918979526458E+03   -0.11607E-05   -0.33143E-06  3376   0.102E-02
   1 F= -.91897953E+03 E0= -.91897953E+03  d E =-.106326E-24
```

```
  FREE ENERGIE OF THE ION-ELECTRON SYSTEM (eV)
  ---------------------------------------------------
  free  energy   TOTEN  =      -918.97952646 eV

  energy  without entropy=     -918.97952646  energy(sigma->0) =     -918.97952646
 POSITION                                       TOTAL-FORCE (eV/Angst)
 -----------------------------------------------------------------------------------
     -3.25560      6.98803     10.37526        -0.001518      0.003583      0.001843
      5.75316      6.98803     10.33230        -0.004445      0.003150      0.004139
     -2.39299      9.50319      4.05575        -0.000403     -0.000592     -0.000254
     -2.39299      2.90670      4.05575        -0.000023     -0.007072      0.002084
      1.53037      6.20495      2.26376         0.002053     -0.003122     -0.001335
     -7.47839      6.20495      2.30671        -0.000931     -0.003553      0.000986
      0.66775      3.68979      8.58326         0.003110      0.006070     -0.003252
      0.66775     10.28627      8.58326         0.003475     -0.000289     -0.000966
      2.22496      4.84310      5.34147        -0.011261     -0.018492     -0.002422
     -6.78380      4.84310      5.38443        -0.012359     -0.019493     -0.002304
      1.36234      5.05164     11.66098        -0.012929      0.020704     -0.003349
     -7.64642      5.05164     11.70393        -0.013608      0.021807     -0.003721
     -3.95019      8.34988      7.29754         0.014527      0.023367      0.004555
      5.05857      8.34988      7.25458         0.013448      0.022272      0.004704
     -3.08758      8.14134      0.97803         0.012809     -0.021020      0.003632
      5.92118      8.14134      0.93508         0.012185     -0.019984      0.003308
     -0.36234      1.35444     12.02841        -0.014705     -0.007112      0.027730
     -0.36234      7.95093     12.02841        -0.015089     -0.007024      0.028225
     -2.22551     11.24918      6.93011        -0.014758     -0.049082      0.013448
     -2.22551      4.65269      6.93011         0.015047     -0.006391     -0.028012
     -1.36289     11.83853      0.61060         0.015925      0.005877     -0.029261
     -1.36289      5.24205      0.61060         0.015535      0.006025     -0.028754
      0.50028      1.94380      5.70890        -0.044598     -0.034624      0.070288
      0.50028      8.54029      5.70890        -0.015632      0.006637      0.028931
     -2.27447     10.29591     10.27799         0.002023     -0.020098      0.005741
     -2.27447      3.69942     10.27799         0.001886     -0.020955      0.005984
     -9.32214      6.99766      8.72348         0.027593      0.000992      0.158441
     -0.31338      6.99766      8.68052        -0.001663     -0.020459     -0.005989
      0.54924      2.89707      2.36102        -0.001176      0.020994     -0.006672
      0.54924      9.49356      2.36102        -0.001373      0.020154     -0.006459
      7.59691      6.19532      3.91553         0.026948      0.039713      0.156701
     -1.41185      6.19532      3.95849         0.001580      0.020669      0.006451
     -5.99482      8.84094     10.46149         0.002231      0.002316     -0.013343
      3.01394      8.84094     10.41853         0.002495      0.002671     -0.012469
      3.40697      5.54270      8.49703        -0.002623      0.002808      0.012855
     -5.60179      5.54270      8.53999        -0.003381      0.002817      0.012694
      4.26958      4.35203      2.17752        -0.002517     -0.003505      0.010978
     -4.73918      4.35203      2.22048        -0.002274     -0.003124      0.011872
     -5.13220      7.65028      4.14198         0.002121     -0.002969     -0.011516
      3.87656      7.65028      4.09902         0.001378     -0.003049     -0.011656
      3.64176      6.59649      6.29803        -0.001195     -0.000622     -0.003416
     -5.36700      6.59649      6.34098        -0.001190     -0.000707     -0.003408
      4.50438      3.29824     -0.02148        -0.000390      0.000593      0.001450
     -4.50438      3.29824      0.02148         0.001038     -0.001210      0.000685
     -0.86532      0.00000      6.33932         0.003749      0.039750     -0.399995
     -0.86262      6.59649      6.31951         0.000466     -0.000158     -0.000217
      0.00000      9.89473      0.00000        -0.000832      0.000840      0.000537
      0.00000      3.29824      0.00000        -0.000751      0.000897      0.000507
 -----------------------------------------------------------------------------------
    total drift:                               -0.000180      0.000134     -0.000792
```

## Frequencies at the wave vectors that the supercell holds, in THz

(0.500, 0.500, 0.000): 0.71 0.71 0.74 0.74 0.79 0.79 0.87 0.87 1.00 1.00 1.09 1.09 1.12 1.12 1.24 1.24 1.39 1.39 1.48 1.48 1.61 1.61 1.63 1.63 1.87 1.87 2.14 2.14 2.54 2.54 2.61 2.61 2.66 2.66 2.75 2.75 2.96 2.96 3.01 3.01 3.09 3.09 3.31 3.31 3.37 3.37 3.48 3.48 3.58 3.58 3.63 3.63 3.96 3.96 4.09 4.09 5.53 5.53 5.64 5.64 6.04 6.04 6.13 6.13 7.21 7.21 7.26 7.26 7.32 7.32 7.34 7.34

Further known sources of error: the phonons' missing dipole–dipole term.
